# Excerpts of the magnetic runs: YbTi6CoSbAuF36 (part 2 of 3)

These runs are our DFT code's, and start from VASP's structure. Unless another functional is named they are based on r²SCAN, with a Hubbard U where the polymorph has one.

The nominal charges in YbTi6CoSbAuF36 are Yb +3, Ti +4, Co +3, Sb +3, Au +3 and F -1.

The lowest order after its own relaxation in r²SCAN+U+D4, polymorph S22. A supercell has its own k-mesh, so this energy doesn't compare with the primitive cell's
state         atoms  volume (Å³ an atom)  space group  E (eV)         gap (eV)  moments (μB)
lowest order  92     13.908               P1           -165646.79065  2.084     Co +2.64,-2.64 Yb +0.99,-0.99 Au -0.61,+0.61



Our DFT code, the run with spin–orbit coupling, polymorph S22. Fully relativistic potentials give this energy a zero of its own.
  R²SCAN+U gives a shell that isn't half full too little orbital moment, in an f shell by several times, so its orbital and total
  moments here are unreliable
Magnetization: |M| = 0.0000 μB,  M = (-0.0000, +0.0000, -0.0000) μB
E sigma→0 (E₀):  -165508.407064 eV
--- Hubbard shell moments (per corrected site; Tr N in electrons; μ in μ_B) ---
  shell 0 (Co): Tr N=7.1224  μ_S=(+2.8419, +0.0000, -0.0001)  μ_L=(+0.1024, -0.0025, -0.0004)  μ=(+2.9443, -0.0025, -0.0006)
  shell 1 (Yb): Tr N=12.9778  μ_S=(-0.8942, +0.0007, +0.0008)  μ_L=(-0.6063, +0.0069, -0.0003)  μ=(-1.5005, +0.0076, +0.0005)
  shell 2 (Au): Tr N=9.1631  μ_S=(-0.6478, -0.0016, -0.0008)  μ_L=(-0.1670, -0.0154, -0.0051)  μ=(-0.8149, -0.0171, -0.0059)
  shell 3 (Co): Tr N=7.1224  μ_S=(-2.8419, -0.0000, +0.0001)  μ_L=(-0.1024, +0.0025, +0.0004)  μ=(-2.9443, +0.0025, +0.0006)
  shell 4 (Yb): Tr N=12.9778  μ_S=(+0.8942, -0.0007, -0.0008)  μ_L=(+0.6063, -0.0069, +0.0003)  μ=(+1.5005, -0.0076, -0.0005)
  (the other shells' lines are left out)

Our DFT code, high-frequency dielectric tensor by linear response in HSE06, polymorph S22, and the hybrid's share of exact exchange
  2.370    0.019   -0.004
  0.019    2.248    0.017
 -0.004    0.017    2.362
3 / trace = 3 / 6.980 = 0.43

On the structure relaxed in r2SCAN+EpsX+D4, polymorph S22 (92 atoms, P1, 13.672 Å³ an atom). The gaps are between the points of a coarse k-mesh, and so are upper limits
method and order                E (eV)         gap (eV)  net moment (μB)  moments (μB)
r2SCAN+EpsX+D4, lowest order    -165544.02353  6.384     0.0              Co +2.68,-2.68 Yb +1.00,-1.00 Au -0.69,+0.69
r2SCAN+EpsX+D4, parallel spins  -165544.02312  6.225     10.0             Co +2.68,+2.68 Yb +1.00,+1.00 Au +0.69,+0.69
HSE06+D4, lowest order          -165384.25868  2.375     0.0              Co +2.63,-2.63 Yb +0.99,-0.99 Au -0.63,+0.63

The lowest order's own cell after that relaxation, and its moments over 0.3 μB, polymorph S22
a =  10.8723   0.0252   0.0277  (Å; length 10.872)
b =  -1.3774 -11.1936  -0.1023  (Å; length 11.278)
c =   3.8891  -5.4119 -10.3767  (Å; length 12.332)
element  fractional position   moment (μB)
Co       0.9108 0.0143 0.1396  +2.68
Yb       0.2697 0.6545 0.8251  +1.00
Au       0.5249 0.3941 0.3763  -0.69
Co       0.4108 0.0143 0.1396  -2.68
Yb       0.7697 0.6545 0.8251  -1.00
Au       0.0249 0.3941 0.3763  +0.69

Starting structure, polymorph S10, from a relaxation in r²SCAN+rVV10 that didn't meet its tolerances
atoms  volume (Å³ an atom)
46     14.211

Our DFT code, linear response in r²SCAN+U, polymorph S10, in a first state, with U in = Au 4.0 eV, Co 4.0 eV, Yb 4.0 eV, cell repeated 2×1×1
Crystal: 92 atoms, lattice volume = 1307.432 Å³
Co (atom 42 and its equivalents): n₀ = 7.1271, χ₀ = -0.0362 eV⁻¹, χ = -0.0313 eV⁻¹, U = 4.340 eV
Yb (atom 44 and its equivalents): n₀ = 12.9773, χ₀ = -0.0090 eV⁻¹, χ = -0.0088 eV⁻¹, U = 2.673 eV
Au (atom 45 and its equivalents): n₀ = 9.1791, χ₀ = -0.0636 eV⁻¹, χ = -0.0589 eV⁻¹, U = 1.238 eV

Mean energy of the shell's filled levels (eV), polymorph S10, and the U at which r²SCAN+U meets HSE06: U in + (HSE06 − at U in) / (at U in + 1 − at U in)
element  measured from                      HSE06   at U in  at U in + 1  U (eV)
Yb       the mean of the filled F p levels  -0.516  -0.877   -1.421       3.34

Our DFT code, linear response in r²SCAN+U, polymorph S10, in the lowest state of the search below, with U in = Au 1.24 eV, Co 4.34 eV, Yb 3.34 eV, cell repeated 2×1×1
Crystal: 92 atoms, lattice volume = 1307.432 Å³
Co (atom 42 and its equivalents): n₀ = 7.1240, χ₀ = -0.0346 eV⁻¹, χ = -0.0302 eV⁻¹, U = 4.270 eV
Yb (atom 44 and its equivalents): n₀ = 12.9787, χ₀ = -0.0102 eV⁻¹, χ = -0.0100 eV⁻¹, U = 1.670 eV
Au (atom 45 and its equivalents): n₀ = 9.1900, χ₀ = -0.0781 eV⁻¹, χ = -0.0699 eV⁻¹, U = 1.485 eV

Mean energy of the shell's filled levels (eV), polymorph S10, and the U at which r²SCAN+U meets HSE06: U in + (HSE06 − at U in) / (at U in + 1 − at U in)
element  measured from                      HSE06   at U in  at U in + 1  U (eV)
Yb       the mean of the filled F p levels  -0.516  -0.507   -1.056       3.36

U by element, polymorph S10. The U used comes from the state before the last search, as the mean over that element's sites, and the last column is how far it moves when recalculated in that search's lowest state
element  U used (eV)  from              change (eV)
Au       1.24         linear response   0.25
Co       4.34         linear response   -0.07
Yb       3.34         matched to HSE06  0.02

Occupation-matrix control in r²SCAN+U, polymorph S10, Co with 7 electrons: 12 of 12 starts converged (the shell has 10 high-spin fillings), and the lowest 10 are listed
start                            above lowest (eV an ion)  gap (eV)  moments (μB)
↑ z2 xz yz x2-y2 xy, ↓ z2 xy     0.0000                    1.93      Co +2.61 Yb +0.99 Au +0.62
↑ z2 xz yz x2-y2 xy, ↓ x2-y2 xy  0.0005                    1.93      Co +2.61 Yb +0.99 Au +0.62
↑ z2 xz yz x2-y2 xy, ↓ xz xy     0.2937                    1.93      Co +2.61 Yb +0.99 Au +0.62
↑ z2 xz yz x2-y2 xy, ↓ xz yz     0.3036                    1.95      Co +2.61 Yb +0.99 Au +0.62
↑ z2 xz yz x2-y2 xy, ↓ yz xy     0.3121                    1.94      Co +2.61 Yb +0.99 Au +0.62
↑ z2 xz yz x2-y2 xy, ↓ yz x2-y2  0.6337                    1.47      Co +2.62 Yb +0.99 Au +0.62
↑ z2 xz yz x2-y2 xy, ↓ z2 yz     0.6339                    1.47      Co +2.62 Yb +0.99 Au +0.62
↑ z2 xz yz x2-y2 xy, ↓ xz x2-y2  0.6934                    1.35      Co +2.62 Yb +0.99 Au +0.62
↑ z2 xz yz x2-y2 xy, ↓ z2 xz     0.6935                    1.35      Co +2.62 Yb +0.99 Au +0.62
↑ z2 xz yz x2-y2 xy, ↓ z2 x2-y2  1.0683                    1.16      Co +2.63 Yb +0.99 Au +0.62

Occupation-matrix control in r²SCAN+U, polymorph S10, Yb with 13 electrons: 11 of 11 starts converged (its two orbital bases give 11 distinct high-spin fillings), and the lowest 10 are listed. Heights are counted from the state that the search began with, which lies below them all.
  
start                                                                                     above lowest (eV an ion)  gap (eV)  moments (μB)
↑ x3 y3 z3 x(y2-z2) y(z2-x2) z(x2-y2) xyz, ↓ x3 z3 x(y2-z2) y(z2-x2) z(x2-y2) xyz         0.0015                    1.93      Co +2.61 Yb +0.99 Au +0.62
↑ x3 y3 z3 x(y2-z2) y(z2-x2) z(x2-y2) xyz, ↓ x3 y3 z3 x(y2-z2) y(z2-x2) z(x2-y2)          0.0021                    1.92      Co +2.61 Yb +0.99 Au +0.62
↑ z3 xz2 yz2 z(x2-y2) xyz x(x2-3y2) y(3x2-y2), ↓ z3 xz2 z(x2-y2) xyz x(x2-3y2) y(3x2-y2)  0.0351                    1.89      Co +2.61 Yb +0.99 Au +0.62
↑ x3 y3 z3 x(y2-z2) y(z2-x2) z(x2-y2) xyz, ↓ x3 y3 z3 x(y2-z2) z(x2-y2) xyz               0.0355                    1.89      Co +2.61 Yb +0.99 Au +0.62
↑ x3 y3 z3 x(y2-z2) y(z2-x2) z(x2-y2) xyz, ↓ x3 y3 z3 x(y2-z2) y(z2-x2) xyz               0.0618                    1.86      Co +2.61 Yb +0.99 Au +0.62
↑ z3 xz2 yz2 z(x2-y2) xyz x(x2-3y2) y(3x2-y2), ↓ z3 yz2 z(x2-y2) xyz x(x2-3y2) y(3x2-y2)  0.0776                    1.84      Co +2.61 Yb +0.99 Au +0.62
↑ x3 y3 z3 x(y2-z2) y(z2-x2) z(x2-y2) xyz, ↓ x3 y3 z3 y(z2-x2) z(x2-y2) xyz               0.0780                    1.84      Co +2.61 Yb +0.99 Au +0.62
↑ x3 y3 z3 x(y2-z2) y(z2-x2) z(x2-y2) xyz, ↓ x3 y3 x(y2-z2) y(z2-x2) z(x2-y2) xyz         0.2095                    1.62      Co +2.61 Yb +0.99 Au +0.62
↑ x3 y3 z3 x(y2-z2) y(z2-x2) z(x2-y2) xyz, ↓ y3 z3 x(y2-z2) y(z2-x2) z(x2-y2) xyz         0.2166                    1.62      Co +2.61 Yb +0.99 Au +0.62
↑ z3 xz2 yz2 z(x2-y2) xyz x(x2-3y2) y(3x2-y2), ↓ z3 xz2 yz2 z(x2-y2) xyz x(x2-3y2)        0.3678                    1.26      Co +2.61 Yb +0.99 Au +0.62

Occupation-matrix control in r²SCAN+U, polymorph S10, Au with 9 electrons: 5 of 5 starts converged (the shell has 5 high-spin fillings), and the lowest 5 are listed
start                                  above lowest (eV an ion)  gap (eV)  moments (μB)
↑ z2 xz yz x2-y2 xy, ↓ z2 xz yz xy     0.0000                    1.93      Co +2.61 Yb +0.99 Au +0.62
↑ z2 xz yz x2-y2 xy, ↓ xz yz x2-y2 xy  0.0000                    1.93      Co +2.61 Yb +0.99 Au +0.62
↑ z2 xz yz x2-y2 xy, ↓ z2 xz yz x2-y2  0.0000                    1.93      Co +2.61 Yb +0.99 Au +0.62
↑ z2 xz yz x2-y2 xy, ↓ z2 xz x2-y2 xy  0.0000                    1.93      Co +2.61 Yb +0.99 Au +0.62
↑ z2 xz yz x2-y2 xy, ↓ z2 yz x2-y2 xy  0.5219                    0.00      Co +2.61 Yb +0.99 Au +0.00

U-ramping in r²SCAN+U, polymorph S10
share of U  E (eV)        gap (eV)
0           -82822.18964  0.082
0.1         -82822.07388  0.094
0.2         -82821.96804  0.11
0.4         -82821.78927  0.245
0.6         -82821.6315   0.897
0.8         -82821.48228  1.528
1           -82821.34072  1.931

The routes to the ground state at that U, polymorph S10. Each is named for its start, which the run is free to leave. The fillings tried have the nominal charge's count of electrons, or one within an electron of it. Where none of them beat the state that the search began with, an element's lowest filling is that state's
route                          E (eV)        gap (eV)  moments (μB)
lowest of all                  -82821.34097  1.926     Co +2.61 Yb +0.99 Au -0.62
each element's lowest filling  -82821.34044  1.929     Co +2.61 Yb +0.99 Au +0.62
Our code's search              -82821.34097  1.926     Co +2.61 Yb +0.99 Au -0.62
U-ramping                      -82821.34072  1.931     Co +2.61 Yb +0.99 Au -0.62

Unlike fillings after relaxation of the cell and atoms in r²SCAN+U+D4, polymorph S10. The spin orders are calculated on filling 2
state      atoms  volume (Å³ an atom)  space group  E (eV)        gap (eV)  moments (μB)
filling 1  46     14.57                P1           -82823.39388  2.069     Co +2.64 Yb +0.99 Au +0.62
filling 2  46     14.568               P1           -82823.39391  2.07      Co +2.64 Yb +0.99 Au +0.62
filling 3  46     14.614               P1           -82823.15194  2.073     Co +2.62 Yb +0.99 Au +0.62

The same in HSE06+D4, polymorph S10
state      E (eV)        gap (eV)  moments (μB)
filling 2  -82692.35042  2.798     Co +2.63 Yb +0.99 Au +0.64
filling 3  -82692.30942  2.733     Co +2.61 Yb +0.99 Au +0.64

The primitive cell to which the supercells and wavevectors below refer, and its spins, polymorph S10
a =   5.3514  -0.0014   0.0001  (Å; length 5.351)
b =  -0.4308  10.9423  -0.0050  (Å; length 10.951)
c =  -1.5899  -4.5386  11.4460  (Å; length 12.415)
element  fractional position   moment (μB)
Co       0.5989 0.1195 0.5106  +2.64
Yb       0.5747 0.5197 0.3338  +0.99
Au       0.8451 0.8714 0.8522  +0.62

Collinear spin orders in r²SCAN+U, polymorph S10, with the occupation matrices held (which in tests changed such energies by up to about a third): the lowest 14 of 32, each against parallel spins in its own supercell (rows of the matrix on the primitive cell)
supercell    spins   above parallel (meV a primitive cell)  gap (eV)
101/011/002  uudddu  -0.502                                 2.08
200/010/001  uuuddd  -0.497                                 2.08
101/010/002  uuuddd  -0.497                                 2.08
101/011/002  uudduu  -0.496                                 2.08
200/010/001  uuudud  -0.494                                 2.08
200/010/001  ududud  -0.491                                 2.08
101/011/002  uddduu  -0.491                                 2.08
101/010/002  ududud  -0.491                                 2.08
100/010/001  udd     -0.398                                 2.07
100/020/001  ududud  -0.388                                 2.07
100/011/002  ududud  -0.384                                 2.07
100/020/001  uuuddd  -0.382                                 2.07
100/011/002  uuuddd  -0.382                                 2.07
100/010/001  uud     -0.376                                 2.07

The order that is called the lowest from here on, polymorph S10
uuuddd in 101/010/002
It lies 0.005 meV a primitive cell above uudddu in 101/011/002, and is taken because a near-tie goes to the earlier supercell in a fixed list, and to parallel spins.

Heisenberg fit, E = −Σ J s·s′ over pairs of unit spins within 8.56 Å, polymorph S10: 32 orders, rms energy 0.316 meV, rms miss of an order that is left out 0.002 meV
pair   distance (Å)  pairs a cell  J (meV)         error (meV)
Au–Au  5.35–5.35     1             0.027           0.001
Au–Co  5.85–5.85     1             0.066           0.000
Au–Co  7.31–7.31     1             -0.236          0.016
Au–Co  7.75–7.93     2             -0.001          0.000
Au–Co  8.07–8.07     1             -0.000          0.000
Au–Co  8.51–8.51     1             not determined
Au–Yb  6.14–6.14     1             0.001           0.000
Au–Yb  7.79–7.91     3             0.001           0.000
Au–Yb  8.43–8.45     2             0.001           0.000
Co–Co  5.35–5.35     1             -0.016          0.001
Co–Yb  5.56–5.56     1             -0.001          0.000
Co–Yb  6.12–6.12     1             0.001           0.000
Co–Yb  7.70–7.85     3             -0.003          0.000
Co–Yb  8.39–8.39     1             0.002           0.000
Yb–Yb  5.35–5.35     1             -0.000          0.001

Our DFT code, HSE06, polymorph S10, the lowest order, run in supercell 101/010/002
Crystal: 92 atoms, lattice volume = 1340.228 Å³
Magnetization: 0.0000 μB (399.0000 up, 399.0000 down)
Absolute magnetization: 10.3464 μB (∫|ρ↑−ρ↓|, with the PAW one-centre terms)
E sigma→0 (E₀):  -165376.870151 eV

Our DFT code, HSE06, polymorph S10, a rival (ududud in 101/010/002), run in supercell 101/010/002
Crystal: 92 atoms, lattice volume = 1340.228 Å³
Magnetization: 2.0000 μB (400.0000 up, 398.0000 down)
Absolute magnetization: 10.3465 μB (∫|ρ↑−ρ↓|, with the PAW one-centre terms)
E sigma→0 (E₀):  -165376.870127 eV

That rival above the lowest order, polymorph S10. It is the closest among the orders that fit one supercell with the lowest, kept their moments before the hybrid and differ from it in the fitted pairs' alignments. The hybrid's difference is rounded to a hundredth of a meV
functional  meV a primitive cell
r²SCAN+U    0.006
HSE06       0.010
other orders that lie below that rival in r²SCAN+U and weren't run in HSE06: 6, the nearest within 0.000 meV of the lowest
in the hybrid's run of the lowest order and of the rival, some moments turned over or changed size, so its difference can't be relied on to rank these two orders

Classical Monte Carlo on the fitted couplings, without anisotropy, polymorph S10. Those that aren't determined keep the damped fit's own values. The order parameter m is the root of the spins' share in their strongest wavevector, and the other columns are the largest cell's. χ is from the net moment's mean square with nothing subtracted, so in a cell with a net moment it grows with the cell
T (K)   m, 384 spins  m, 1296 spins  m, 4320 spins  C (k_B a spin)  χ (μB/T a spin)  net moment / saturation  wavevector
0.0298  0.740         0.757          0.775          0.90            1.95             0.005                    0.5 0.5 0.5
0.0395  0.688         0.678          0.719          0.83            1.69             0.005                    0.5 0.5 0.5
0.0524  0.492         0.587          0.645          0.89            1.35             0.006                    0.5 0.5 0.5
0.0696  0.405         0.396          0.420          0.78            1.23             0.006                    0.5 0.5 0.5
0.0923  0.396         0.308          0.259          0.82            0.954            0.006                    0.5 0.4 0.375
0.122   0.381         0.312          0.214          0.70            0.832            0.007                    0.5 0.4 0.5
0.163   0.363         0.254          0.168          0.71            0.663            0.007                    0.5 0.4 0.5

Peaks in that Monte Carlo, polymorph S10
spins  peak of m's variance (K)  maximum of smoothed C (K)  its height (k_B a spin)
384    0.06                      0.0319                     0.94
1296   0.07                      0.0319                     0.98
4320   0.07                      0.0343                     0.88
peak of m's variance for 8 sets of couplings drawn from the fit's errors, each cooled through half as many temperatures, 384 spins (K): 0.06, 0.04, 0.06, 0.08, 0.06, 0.06, 0.06, 0.05
their standard deviation (K): 0.01
m at the lowest temperature (0.0298 K), from the smallest cell to the largest: 0.740, 0.757, 0.775
the largest cell's strongest wavevector at the 13 temperatures below the peak: 0.5 0.5 0.5 at 13
its highest m there: 0.775

The lowest order after its own relaxation in r²SCAN+U+D4, polymorph S10. A supercell has its own k-mesh, so this energy doesn't compare with the primitive cell's
state         atoms  volume (Å³ an atom)  space group  E (eV)         gap (eV)  moments (μB)
lowest order  92     14.568               P1           -165646.78869  2.076     Co +2.64,-2.64 Yb +0.99,-0.99 Au +0.62,-0.62



Our DFT code, the run with spin–orbit coupling, polymorph S10. Fully relativistic potentials give this energy a zero of its own.
  R²SCAN+U gives a shell that isn't half full too little orbital moment, in an f shell by several times, so its orbital and total
  moments here are unreliable
Magnetization: |M| = 0.0000 μB,  M = (+0.0000, +0.0000, +0.0000) μB
E sigma→0 (E₀):  -165508.592898 eV
--- Hubbard shell moments (per corrected site; Tr N in electrons; μ in μ_B) ---
  shell 0 (Co): Tr N=7.1159  μ_S=(+2.8447, +0.0001, -0.0002)  μ_L=(+0.1010, -0.0000, -0.0070)  μ=(+2.9457, +0.0000, -0.0071)
  shell 1 (Yb): Tr N=12.9789  μ_S=(+0.8944, +0.0009, -0.0002)  μ_L=(+0.6130, -0.0012, -0.0026)  μ=(+1.5074, -0.0003, -0.0028)
  shell 2 (Au): Tr N=9.1728  μ_S=(+0.6742, +0.0029, +0.0146)  μ_L=(+0.3922, +0.0301, +0.1426)  μ=(+1.0664, +0.0330, +0.1572)
  shell 3 (Co): Tr N=7.1159  μ_S=(-2.8447, -0.0001, +0.0002)  μ_L=(-0.1010, +0.0000, +0.0070)  μ=(-2.9457, -0.0000, +0.0071)
  shell 4 (Yb): Tr N=12.9789  μ_S=(-0.8944, -0.0009, +0.0002)  μ_L=(-0.6130, +0.0012, +0.0026)  μ=(-1.5074, +0.0003, +0.0028)
  (the other shells' lines are left out)

Our DFT code, high-frequency dielectric tensor by linear response in HSE06, polymorph S10, and the hybrid's share of exact exchange
  2.252   -0.005   -0.045
 -0.005    2.289   -0.019
 -0.045   -0.019    2.258
3 / trace = 3 / 6.799 = 0.441

On the structure relaxed in r2SCAN+EpsX+D4, polymorph S10 (92 atoms, P1, 14.242 Å³ an atom). The gaps are between the points of a coarse k-mesh, and so are upper limits
method and order                E (eV)         gap (eV)  net moment (μB)  moments (μB)
r2SCAN+EpsX+D4, lowest order    -165541.75731  6.982     0.0              Co +2.67,-2.67 Yb +1.00,-1.00 Au +0.69,-0.69
r2SCAN+EpsX+D4, parallel spins  -165541.75684  6.935     10.0             Co +2.67,+2.67 Yb +1.00,+1.00 Au +0.69,+0.69
HSE06+D4, lowest order          -165384.31496  2.831     0.0              Co +2.62,-2.62 Yb +0.99,-0.99 Au +0.64,-0.64

The lowest order's own cell after that relaxation, and its moments over 0.3 μB, polymorph S10
a =  10.6409   0.0039  -0.0426  (Å; length 10.641)
b =   0.4214 -10.8388   0.0428  (Å; length 10.847)
c =  -3.6911   4.5362 -11.3641  (Å; length 12.781)
element  fractional position   moment (μB)
Co       0.0458 0.8799 0.4883  +2.67
Yb       0.1201 0.4802 0.6661  +1.00
Au       0.9964 0.1282 0.1469  +0.69
Co       0.5458 0.8799 0.4883  -2.67
Yb       0.6201 0.4802 0.6661  -1.00
Au       0.4964 0.1282 0.1469  -0.69

Starting structure, polymorph S24, from a relaxation in r²SCAN+rVV10 that didn't meet its tolerances
atoms  volume (Å³ an atom)
46     13.989

Our DFT code, linear response in r²SCAN+U, polymorph S24, in a first state, with U in = Au 4.0 eV, Co 4.0 eV, Yb 4.0 eV, cell repeated 2×1×1
Crystal: 92 atoms, lattice volume = 1286.943 Å³
Co (atom 42 and its equivalents): n₀ = 7.1428, χ₀ = -0.0371 eV⁻¹, χ = -0.0325 eV⁻¹, U = 3.785 eV
Yb (atom 44 and its equivalents): n₀ = 12.9751, χ₀ = -0.0087 eV⁻¹, χ = -0.0085 eV⁻¹, U = 2.322 eV
Au (atom 45 and its equivalents): n₀ = 9.1924, χ₀ = -0.0683 eV⁻¹, χ = -0.0636 eV⁻¹, U = 1.089 eV

Mean energy of the shell's filled levels (eV), polymorph S24, and the U at which r²SCAN+U meets HSE06: U in + (HSE06 − at U in) / (at U in + 1 − at U in)
element  measured from                      HSE06   at U in  at U in + 1  U (eV)
Au       the mean of the filled F p levels  1.41    -0.598   -1.111       none
Yb       the mean of the filled F p levels  -0.629  -0.996   -1.52        3.3

Our DFT code, linear response in r²SCAN+U, polymorph S24, in the lowest state of an earlier search, with U in = Au 4.0 eV, Co 3.79 eV, Yb 3.3 eV, cell repeated 2×1×1
Crystal: 92 atoms, lattice volume = 1286.943 Å³
Co (atom 42 and its equivalents): n₀ = 7.1447, χ₀ = -0.0382 eV⁻¹, χ = -0.0325 eV⁻¹, U = 4.571 eV
Yb (atom 44 and its equivalents): n₀ = 12.9765, χ₀ = -0.0099 eV⁻¹, χ = -0.0097 eV⁻¹, U = 1.996 eV
Au (atom 45 and its equivalents): n₀ = 9.1924, χ₀ = -0.0683 eV⁻¹, χ = -0.0627 eV⁻¹, U = 1.301 eV

Mean energy of the shell's filled levels (eV), polymorph S24, and the U at which r²SCAN+U meets HSE06: U in + (HSE06 − at U in) / (at U in + 1 − at U in)
element  measured from                      HSE06   at U in  at U in + 1  U (eV)
Yb       the mean of the filled F p levels  -0.629  -0.589   -1.143       3.37

Our DFT code, linear response in r²SCAN+U, polymorph S24, in the lowest state of the search below, with U in = Au 1.3 eV, Co 4.57 eV, Yb 3.37 eV, cell repeated 2×1×1
Crystal: 92 atoms, lattice volume = 1286.943 Å³
Co (atom 42 and its equivalents): n₀ = 7.1376, χ₀ = -0.0343 eV⁻¹, χ = -0.0298 eV⁻¹, U = 4.376 eV
Yb (atom 44 and its equivalents): n₀ = 12.9764, χ₀ = -0.0098 eV⁻¹, χ = -0.0096 eV⁻¹, U = 2.102 eV
Au (atom 45 and its equivalents): n₀ = 9.1960, χ₀ = -0.0831 eV⁻¹, χ = -0.0736 eV⁻¹, U = 1.551 eV

Mean energy of the shell's filled levels (eV), polymorph S24, and the U at which r²SCAN+U meets HSE06: U in + (HSE06 − at U in) / (at U in + 1 − at U in)
element  measured from                      HSE06   at U in  at U in + 1  U (eV)
Yb       the mean of the filled F p levels  -0.629  -0.629   -1.176       3.37

U by element, polymorph S24. The U used comes from the state before the last search, as the mean over that element's sites, and the last column is how far it moves when recalculated in that search's lowest state
element  U used (eV)  from              change (eV)
Au       1.3          linear response   0.25
Co       4.57         linear response   -0.19
Yb       3.37         matched to HSE06  0.0

Occupation-matrix control in r²SCAN+U, polymorph S24, Co with 7 electrons: 12 of 12 starts converged (the shell has 10 high-spin fillings), and the lowest 10 are listed
start                            above lowest (eV an ion)  gap (eV)  moments (μB)
↑ z2 xz yz x2-y2 xy, ↓ x2-y2 xy  0.0000                    1.58      Co +2.63 Yb +0.99 Au +0.60
↑ z2 xz yz x2-y2 xy, ↓ z2 xz     0.0000                    1.58      Co +2.63 Yb +0.99 Au +0.60
↑ z2 xz yz x2-y2 xy, ↓ z2 yz     0.0000                    1.58      Co +2.63 Yb +0.99 Au +0.60
↑ z2 xz yz x2-y2 xy, ↓ z2 x2-y2  0.0000                    1.58      Co +2.63 Yb +0.99 Au +0.60
↑ z2 xz yz x2-y2 xy, ↓ yz xy     0.2147                    1.59      Co +2.63 Yb +0.99 Au +0.60
↑ z2 xz yz x2-y2 xy, ↓ xz xy     0.2187                    1.58      Co +2.63 Yb +0.99 Au +0.60
↑ z2 xz yz x2-y2 xy, ↓ xz yz     0.3147                    1.54      Co +2.63 Yb +0.99 Au +0.59
↑ z2 xz yz x2-y2 xy, ↓ xz x2-y2  0.7216                    1.17      Co +2.62 Yb +0.99 Au +0.60
↑ z2 xz yz x2-y2 xy, ↓ yz x2-y2  0.7918                    1.09      Co +2.62 Yb +0.99 Au +0.60
↑ z2 xz yz x2-y2 xy, ↓ z2 xy     0.8320                    0.94      Co +2.63 Yb +0.99 Au +0.59

Occupation-matrix control in r²SCAN+U, polymorph S24, Yb with 13 electrons: 11 of 11 starts converged (its two orbital bases give 11 distinct high-spin fillings), and the lowest 10 are listed.
  
start                                                                                     above lowest (eV an ion)  gap (eV)  moments (μB)
↑ x3 y3 z3 x(y2-z2) y(z2-x2) z(x2-y2) xyz, ↓ x3 y3 z3 x(y2-z2) y(z2-x2) xyz               0.0000                    1.58      Co +2.63 Yb +0.99 Au +0.60
↑ z3 xz2 yz2 z(x2-y2) xyz x(x2-3y2) y(3x2-y2), ↓ z3 xz2 yz2 z(x2-y2) xyz x(x2-3y2)        0.0000                    1.58      Co +2.63 Yb +0.99 Au +0.60
↑ z3 xz2 yz2 z(x2-y2) xyz x(x2-3y2) y(3x2-y2), ↓ z3 yz2 z(x2-y2) xyz x(x2-3y2) y(3x2-y2)  0.0563                    1.52      Co +2.63 Yb +0.99 Au +0.60
↑ x3 y3 z3 x(y2-z2) y(z2-x2) z(x2-y2) xyz, ↓ x3 y3 z3 y(z2-x2) z(x2-y2) xyz               0.0569                    1.52      Co +2.63 Yb +0.99 Au +0.60
↑ z3 xz2 yz2 z(x2-y2) xyz x(x2-3y2) y(3x2-y2), ↓ z3 xz2 z(x2-y2) xyz x(x2-3y2) y(3x2-y2)  0.0610                    1.51      Co +2.63 Yb +0.99 Au +0.60
↑ x3 y3 z3 x(y2-z2) y(z2-x2) z(x2-y2) xyz, ↓ x3 y3 z3 x(y2-z2) z(x2-y2) xyz               0.0612                    1.51      Co +2.63 Yb +0.99 Au +0.60
↑ x3 y3 z3 x(y2-z2) y(z2-x2) z(x2-y2) xyz, ↓ x3 y3 z3 x(y2-z2) y(z2-x2) z(x2-y2)          0.0725                    1.50      Co +2.63 Yb +0.99 Au +0.60
↑ x3 y3 z3 x(y2-z2) y(z2-x2) z(x2-y2) xyz, ↓ x3 y3 x(y2-z2) y(z2-x2) z(x2-y2) xyz         0.1542                    1.34      Co +2.63 Yb +0.99 Au +0.60
↑ x3 y3 z3 x(y2-z2) y(z2-x2) z(x2-y2) xyz, ↓ y3 z3 x(y2-z2) y(z2-x2) z(x2-y2) xyz         0.1669                    1.32      Co +2.63 Yb +0.99 Au +0.60
↑ x3 y3 z3 x(y2-z2) y(z2-x2) z(x2-y2) xyz, ↓ x3 z3 x(y2-z2) y(z2-x2) z(x2-y2) xyz         0.1773                    1.31      Co +2.63 Yb +0.99 Au +0.60

Occupation-matrix control in r²SCAN+U, polymorph S24, Au with 9 electrons: 5 of 5 starts converged, and the lowest 5 end within 1 meV an ion of each other
above lowest (eV an ion)  gap (eV)  moments (μB)
0.0000                    1.57      Co +2.63 Yb +0.99 Au +0.60

U-ramping in r²SCAN+U, polymorph S24
share of U  E (eV)        gap (eV)
0           -82822.20445  0.079
0.1         -82822.07647  0.089
0.2         -82821.02959  0.134
0.4         -82820.81795  0.439
0.6         -82820.62424  0.907
0.8         -82820.44226  1.246
1           -82820.26372  1.586

The routes to the ground state at that U, polymorph S24. Each is named for its start, which the run is free to leave. The fillings tried have the nominal charge's count of electrons, or one within an electron of it. Where none of them beat the state that the search began with, an element's lowest filling is that state's
route                          E (eV)        gap (eV)  moments (μB)
lowest of all                  -82821.27765  1.58      Co +2.63 Yb -0.99 Au +0.60
each element's lowest filling  -82821.27749  1.574     Co +2.63 Yb +0.99 Au +0.60
Our code's search              -82821.27765  1.58      Co +2.63 Yb -0.99 Au +0.60
U-ramping                      -82820.26372  1.586     Co +0.88 Yb +0.99 Au +0.60

Unlike fillings after relaxation of the cell and atoms in r²SCAN+U+D4, polymorph S24. The spin orders are calculated on filling 1
state      atoms  volume (Å³ an atom)  space group  E (eV)        gap (eV)  moments (μB)
filling 1  46     14.444               P1           -82823.38934  1.939     Co +2.67 Yb -0.99 Au +0.60
filling 2  46     14.444               P1           -82823.38922  1.91      Co +2.67 Yb +0.99 Au +0.60
filling 3  46     14.444               P1           -82823.38922  1.909     Co +2.67 Yb +0.99 Au +0.60

The same in HSE06+D4, polymorph S24
state      E (eV)        gap (eV)  moments (μB)
filling 1  -82692.39584  2.861     Co +2.66 Yb -0.99 Au +0.62
filling 2  -82692.39568  2.86      Co +2.66 Yb +0.99 Au +0.62

The primitive cell to which the supercells and wavevectors below refer, and its spins, polymorph S24
a =   5.4043  -0.0098  -0.0170  (Å; length 5.404)
b =   0.8501  11.0548   0.0062  (Å; length 11.087)
c =   0.8967   5.3600  11.1213  (Å; length 12.378)
element  fractional position   moment (μB)
Co       0.2002 0.8677 0.1565  +2.67
Yb       0.1886 0.5193 0.6651  -0.99
Au       0.2676 0.1830 0.4321  +0.60

Collinear spin orders in r²SCAN+U, polymorph S24, with the occupation matrices held (which in tests changed such energies by up to about a third): the lowest 14 of 33, each against parallel spins in its own supercell (rows of the matrix on the primitive cell)
supercell    spins   above parallel (meV a primitive cell)  gap (eV)
100/020/001  ududud  -0.274                                 1.93
100/011/002  ududud  -0.270                                 1.93
100/010/001  uud     -0.239                                 1.92
100/010/002  uudddu  -0.238                                 1.92
100/010/002  uddduu  -0.208                                 1.90
100/010/001  udd     -0.207                                 1.90
100/011/002  uuuddd  -0.158                                 1.91
101/010/002  uuuddu  -0.155                                 1.90
110/020/001  ududuu  -0.120                                 1.90
100/010/002  ududud  -0.112                                 1.92
100/010/001  udu     -0.111                                 1.92
100/011/002  uudddu  -0.080                                 1.93
100/011/002  uddduu  -0.047                                 1.90
100/010/002  uuuddd  0.001                                  1.89

The order that is called the lowest from here on, polymorph S24
ududud in 100/011/002
It lies 0.004 meV a primitive cell above ududud in 100/020/001, and is taken because a near-tie goes to the earlier supercell in a fixed list, and to parallel spins.

Heisenberg fit, E = −Σ J s·s′ over pairs of unit spins within 8.65 Å, polymorph S24: 33 orders, rms energy 0.305 meV, rms miss of an order that is left out 0.002 meV
pair   distance (Å)  pairs a cell  J (meV)         error (meV)
Au–Au  5.40–5.40     1             0.239           0.000
Au–Co  5.90–5.90     1             0.028           0.000
Au–Co  6.82–6.82     1             -0.004          0.000
Au–Co  7.40–7.40     1             -0.098          0.015
Au–Co  8.06–8.07     1             -0.000          0.000
Au–Co  8.56–8.56     1             not determined
Au–Yb  5.60–5.60     1             -0.012          0.000
Au–Yb  6.66–6.66     1             0.000           0.000
Au–Yb  7.75–7.82     2             -0.012          0.000
Au–Yb  8.07–8.07     1             0.000           0.000
Au–Yb  8.58–8.58     1             -0.000          0.000
Co–Co  5.40–5.40     1             0.001           0.000
Co–Yb  5.77–5.77     1             -0.002          0.000
Co–Yb  7.12–7.12     1             0.001           0.000
Co–Yb  7.85–7.96     2             -0.009          0.000
Co–Yb  8.52–8.52     1             -0.000          0.000
Yb–Yb  5.40–5.40     1             0.001           0.000

Our DFT code, HSE06, polymorph S24, the lowest order, run in supercell 100/011/002
Crystal: 92 atoms, lattice volume = 1328.858 Å³
Magnetization: 0.0000 μB (399.0000 up, 399.0000 down)
Absolute magnetization: 10.3682 μB (∫|ρ↑−ρ↓|, with the PAW one-centre terms)
E sigma→0 (E₀):  -165377.035016 eV

Our DFT code, HSE06, polymorph S24, a rival (uud in 100/010/001), run in supercell 100/011/002
Crystal: 92 atoms, lattice volume = 1328.858 Å³
Magnetization: 6.0000 μB (402.0000 up, 396.0000 down)
Absolute magnetization: 10.3690 μB (∫|ρ↑−ρ↓|, with the PAW one-centre terms)
E sigma→0 (E₀):  -165377.034915 eV

That rival above the lowest order, polymorph S24. It is the closest among the orders that fit one supercell with the lowest, kept their moments before the hybrid and differ from it in the fitted pairs' alignments. The hybrid's difference is rounded to a hundredth of a meV
functional  meV a primitive cell
r²SCAN+U    0.031
HSE06       0.050
other orders that lie below that rival in r²SCAN+U and weren't run in HSE06: 1, the nearest within 0.004 meV of the lowest

Classical Monte Carlo on the fitted couplings, without anisotropy, polymorph S24. Those that aren't determined keep the damped fit's own values. The order parameter m is the root of the spins' share in their strongest wavevector, and the other columns are the largest cell's. χ is from the net moment's mean square with nothing subtracted, so in a cell with a net moment it grows with the cell
T (K)   m, 384 spins  m, 1296 spins  m, 4320 spins  C (k_B a spin)  χ (μB/T a spin)  net moment / saturation  wavevector
0.0719  0.869         0.869          0.870          1.02            2.19             0.008                    0 0.5 0
0.0954  0.780         0.786          0.818          1.26            2.63             0.010                    0 0.5 0
0.127   0.700         0.738          0.749          1.01            2.4              0.011                    0 0.5 0
0.168   0.608         0.636          0.660          1.21            2.57             0.014                    0 0.5 0
0.223   0.518         0.479          0.536          1.26            3.08             0.017                    0 0.5 0
0.296   0.399         0.304          0.217          1.05            2.51             0.018                    0 0.5 0.125
0.393   0.325         0.235          0.167          0.68            3.25             0.024                    0 0.4 0.875
0.521   0.299         0.202          0.126          0.55            1.74             0.020                    0 0.4 0.875

Peaks in that Monte Carlo, polymorph S24
spins  peak of m's variance (K)  maximum of smoothed C (K)  its height (k_B a spin)
384    0.11                      0.118                      1.19
1296   0.21                      0.146                      1.11
4320   0.23                      0.223                      1.24
peak of m's variance for 8 sets of couplings drawn from the fit's errors, each cooled through half as many temperatures, 384 spins (K): 0.12, 0.12, 0.16, 0.21, 0.19, 0.12, 0.14, 0.21
their standard deviation (K): 0.04
m at the lowest temperature (0.0505 K), from the smallest cell to the largest: 0.905, 0.893, 0.897
the largest cell's strongest wavevector at the 22 temperatures below the peak: 0 0.5 0 at 22
its highest m there: 0.913

The lowest order after its own relaxation in r²SCAN+U+D4, polymorph S24. A supercell has its own k-mesh, so this energy doesn't compare with the primitive cell's
state         atoms  volume (Å³ an atom)  space group  E (eV)         gap (eV)  moments (μB)
lowest order  92     14.444               P1           -165646.77911  1.943     Co +2.67,-2.67 Yb -0.99,+0.99 Au +0.60,-0.60



Our DFT code, the run with spin–orbit coupling, polymorph S24. Fully relativistic potentials give this energy a zero of its own.
  R²SCAN+U gives a shell that isn't half full too little orbital moment, in an f shell by several times, so its orbital and total
  moments here are unreliable
Magnetization: |M| = 0.0000 μB,  M = (-0.0000, -0.0000, +0.0000) μB
E sigma→0 (E₀):  -165508.027367 eV
--- Hubbard shell moments (per corrected site; Tr N in electrons; μ in μ_B) ---
  shell 0 (Co): Tr N=7.1264  μ_S=(+2.8401, +0.0000, -0.0001)  μ_L=(+0.0898, -0.0026, -0.0034)  μ=(+2.9299, -0.0026, -0.0035)
  shell 1 (Yb): Tr N=12.9816  μ_S=(+0.0003, +0.0055, -0.0153)  μ_L=(+0.0342, -0.0075, -0.1080)  μ=(+0.0346, -0.0020, -0.1233)
  shell 2 (Au): Tr N=9.1764  μ_S=(+0.6345, -0.0006, -0.0008)  μ_L=(+0.1593, -0.0053, -0.0079)  μ=(+0.7937, -0.0060, -0.0087)
  shell 3 (Co): Tr N=7.1264  μ_S=(-2.8401, -0.0000, +0.0001)  μ_L=(-0.0898, +0.0026, +0.0034)  μ=(-2.9299, +0.0026, +0.0035)
  shell 4 (Yb): Tr N=12.9816  μ_S=(-0.0003, -0.0055, +0.0153)  μ_L=(-0.0342, +0.0075, +0.1080)  μ=(-0.0346, +0.0020, +0.1233)
  (the other shells' lines are left out)

Our DFT code, high-frequency dielectric tensor by linear response in HSE06, polymorph S24, and the hybrid's share of exact exchange
  2.303    0.014   -0.015
  0.014    2.316    0.025
 -0.015    0.025    2.217
3 / trace = 3 / 6.837 = 0.439

On the structure relaxed in r2SCAN+EpsX+D4, polymorph S24 (92 atoms, P1, 14.206 Å³ an atom). The gaps are between the points of a coarse k-mesh, and so are upper limits
method and order                E (eV)         gap (eV)  net moment (μB)  moments (μB)
r2SCAN+EpsX+D4, lowest order    -165541.98494  6.835     0.0              Co +2.70,-2.70 Yb -1.00,+1.00 Au +0.68,-0.68
r2SCAN+EpsX+D4, parallel spins  -165541.98462  6.823     10.0             Co +2.70,+2.70 Yb +1.00,+1.00 Au +0.68,+0.68
HSE06+D4, lowest order          -165384.41732  2.838     0.0              Co +2.64,-2.64 Yb -0.99,+0.99 Au +0.62,-0.62

The lowest order's own cell after that relaxation, and its moments over 0.3 μB, polymorph S24
a =  -5.3839   0.0291  -0.0045  (Å; length 5.384)
b =  -0.1109   5.6593 -11.0256  (Å; length 12.394)
c =  -1.7255 -16.3332 -11.0586  (Å; length 19.800)
element  fractional position   moment (μB)
Co       0.7910 0.8547 0.9880  +2.69
Yb       0.8118 0.4266 0.9077  -1.00
Au       0.7321 0.3731 0.1931  +0.68
Co       0.7910 0.3547 0.4880  -2.69
Yb       0.8118 0.9266 0.4077  +1.00
Au       0.7321 0.8731 0.6931  -0.68

Starting structure, polymorph S30, from a relaxation in r²SCAN+rVV10 that didn't meet its tolerances
atoms  volume (Å³ an atom)
46     13.512

Our DFT code, linear response in r²SCAN+U, polymorph S30, in a first state, with U in = Au 4.0 eV, Co 4.0 eV, Yb 4.0 eV, cell repeated 2×1×1
Crystal: 92 atoms, lattice volume = 1243.095 Å³
Co (atom 42 and its equivalents): n₀ = 7.1317, χ₀ = -0.0364 eV⁻¹, χ = -0.0319 eV⁻¹, U = 3.893 eV
Yb (atom 44 and its equivalents): n₀ = 12.9749, χ₀ = -0.0080 eV⁻¹, χ = -0.0079 eV⁻¹, U = 3.019 eV
Au (atom 45 and its equivalents): n₀ = 9.1814, χ₀ = -0.0628 eV⁻¹, χ = -0.0589 eV⁻¹, U = 1.058 eV

Mean energy of the shell's filled levels (eV), polymorph S30, and the U at which r²SCAN+U meets HSE06: U in + (HSE06 − at U in) / (at U in + 1 − at U in)
element  measured from                      HSE06   at U in  at U in + 1  U (eV)
Au       the mean of the filled F p levels  1.536   -0.481   -1.0         none
Yb       the mean of the filled F p levels  -0.213  -0.579   -1.127       3.33

Our DFT code, linear response in r²SCAN+U, polymorph S30, in the lowest state of an earlier search, with U in = Au 4.0 eV, Co 3.89 eV, Yb 3.33 eV, cell repeated 2×1×1
Crystal: 92 atoms, lattice volume = 1243.095 Å³
Co (atom 42 and its equivalents): n₀ = 7.1374, χ₀ = -0.0369 eV⁻¹, χ = -0.0315 eV⁻¹, U = 4.663 eV
Yb (atom 44 and its equivalents): n₀ = 12.9766, χ₀ = -0.0093 eV⁻¹, χ = -0.0091 eV⁻¹, U = 2.204 eV
Au (atom 45 and its equivalents): n₀ = 9.1813, χ₀ = -0.0627 eV⁻¹, χ = -0.0580 eV⁻¹, U = 1.288 eV

Mean energy of the shell's filled levels (eV), polymorph S30, and the U at which r²SCAN+U meets HSE06: U in + (HSE06 − at U in) / (at U in + 1 − at U in)
element  measured from                      HSE06   at U in  at U in + 1  U (eV)
Yb       the mean of the filled F p levels  -0.214  -0.208   -0.763       3.34

Our DFT code, linear response in r²SCAN+U, polymorph S30, in the lowest state of the search below, with U in = Au 1.29 eV, Co 4.66 eV, Yb 3.34 eV, cell repeated 2×1×1
Crystal: 92 atoms, lattice volume = 1243.095 Å³
Co (atom 42 and its equivalents): n₀ = 7.1309, χ₀ = -0.0332 eV⁻¹, χ = -0.0289 eV⁻¹, U = 4.475 eV
Yb (atom 44 and its equivalents): n₀ = 12.9766, χ₀ = -0.0093 eV⁻¹, χ = -0.0091 eV⁻¹, U = 2.313 eV
Au (atom 45 and its equivalents): n₀ = 9.1910, χ₀ = -0.0771 eV⁻¹, χ = -0.0688 eV⁻¹, U = 1.564 eV

Mean energy of the shell's filled levels (eV), polymorph S30, and the U at which r²SCAN+U meets HSE06: U in + (HSE06 − at U in) / (at U in + 1 − at U in)
element  measured from                      HSE06   at U in  at U in + 1  U (eV)
Yb       the mean of the filled F p levels  -0.214  -0.205   -0.749       3.35

U by element, polymorph S30. The U used comes from the state before the last search, as the mean over that element's sites, and the last column is how far it moves when recalculated in that search's lowest state
element  U used (eV)  from              change (eV)
Au       1.29         linear response   0.27
Co       4.66         linear response   -0.19
Yb       3.34         matched to HSE06  0.01

Occupation-matrix control in r²SCAN+U, polymorph S30, Co with 7 electrons: 12 of 12 starts converged (the shell has 10 high-spin fillings), and the lowest 10 are listed
start                            above lowest (eV an ion)  gap (eV)  moments (μB)
↑ z2 xz yz x2-y2 xy, ↓ x2-y2 xy  0.0000                    1.95      Co +2.63 Yb +0.99 Au +0.61
↑ z2 xz yz x2-y2 xy, ↓ z2 x2-y2  0.0000                    1.95      Co +2.63 Yb +0.99 Au +0.61
↑ z2 xz yz x2-y2 xy, ↓ xz yz     0.1463                    1.95      Co +2.62 Yb +0.99 Au +0.61
↑ z2 xz yz x2-y2 xy, ↓ xz xy     0.1935                    1.95      Co +2.62 Yb +0.99 Au +0.61
↑ z2 xz yz x2-y2 xy, ↓ z2 xz     0.1937                    1.95      Co +2.62 Yb +0.99 Au +0.61
↑ z2 xz yz x2-y2 xy, ↓ yz xy     0.2705                    1.95      Co +2.63 Yb +0.99 Au +0.61
↑ z2 xz yz x2-y2 xy, ↓ z2 xy     0.6383                    1.49      Co +2.62 Yb +0.99 Au +0.61
↑ z2 xz yz x2-y2 xy, ↓ yz x2-y2  0.7566                    1.29      Co +2.63 Yb +0.99 Au +0.61
↑ z2 xz yz x2-y2 xy, ↓ z2 yz     0.7592                    1.30      Co +2.63 Yb +0.99 Au +0.61
↑ z2 xz yz x2-y2 xy, ↓ xz x2-y2  0.8038                    1.09      Co +2.63 Yb +0.99 Au +0.61

Occupation-matrix control in r²SCAN+U, polymorph S30, Yb with 13 electrons: 11 of 11 starts converged (its two orbital bases give 11 distinct high-spin fillings), and the lowest 10 are listed. Heights are counted from the state that the search began with, which lies below them all.
  
start                                                                                     above lowest (eV an ion)  gap (eV)  moments (μB)
↑ z3 xz2 yz2 z(x2-y2) xyz x(x2-3y2) y(3x2-y2), ↓ z3 xz2 yz2 z(x2-y2) xyz x(x2-3y2)        0.0073                    1.95      Co +2.63 Yb +0.99 Au +0.61
↑ x3 y3 z3 x(y2-z2) y(z2-x2) z(x2-y2) xyz, ↓ x3 y3 z3 x(y2-z2) y(z2-x2) xyz               0.0292                    1.95      Co +2.63 Yb +0.99 Au +0.61
↑ x3 y3 z3 x(y2-z2) y(z2-x2) z(x2-y2) xyz, ↓ x3 y3 z3 x(y2-z2) z(x2-y2) xyz               0.0299                    1.95      Co +2.63 Yb +0.99 Au +0.61
↑ z3 xz2 yz2 z(x2-y2) xyz x(x2-3y2) y(3x2-y2), ↓ z3 xz2 z(x2-y2) xyz x(x2-3y2) y(3x2-y2)  0.0302                    1.95      Co +2.63 Yb +0.99 Au +0.61
↑ x3 y3 z3 x(y2-z2) y(z2-x2) z(x2-y2) xyz, ↓ x3 y3 z3 y(z2-x2) z(x2-y2) xyz               0.0563                    1.95      Co +2.63 Yb +0.99 Au +0.61
↑ z3 xz2 yz2 z(x2-y2) xyz x(x2-3y2) y(3x2-y2), ↓ z3 yz2 z(x2-y2) xyz x(x2-3y2) y(3x2-y2)  0.0579                    1.95      Co +2.63 Yb +0.99 Au +0.61
↑ x3 y3 z3 x(y2-z2) y(z2-x2) z(x2-y2) xyz, ↓ x3 z3 x(y2-z2) y(z2-x2) z(x2-y2) xyz         0.2186                    1.80      Co +2.63 Yb +0.99 Au +0.61
↑ z3 xz2 yz2 z(x2-y2) xyz x(x2-3y2) y(3x2-y2), ↓ z3 xz2 yz2 z(x2-y2) xyz y(3x2-y2)        0.3747                    1.43      Co +2.63 Yb +0.99 Au +0.61
↑ x3 y3 z3 x(y2-z2) y(z2-x2) z(x2-y2) xyz, ↓ x3 y3 z3 x(y2-z2) y(z2-x2) z(x2-y2)          0.4913                    0.00      Co +2.62 Yb +0.99 Au +0.00
↑ x3 y3 z3 x(y2-z2) y(z2-x2) z(x2-y2) xyz, ↓ y3 z3 x(y2-z2) y(z2-x2) z(x2-y2) xyz         0.4931                    0.00      Co +2.62 Yb +0.99 Au +0.00

Occupation-matrix control in r²SCAN+U, polymorph S30, Au with 9 electrons: 5 of 5 starts converged (the shell has 5 high-spin fillings), and the lowest 5 are listed
start                                  above lowest (eV an ion)  gap (eV)  moments (μB)
↑ z2 xz yz x2-y2 xy, ↓ z2 xz yz xy     0.0000                    1.95      Co +2.63 Yb +0.99 Au +0.61
↑ z2 xz yz x2-y2 xy, ↓ z2 yz x2-y2 xy  0.0003                    1.95      Co +2.63 Yb +0.99 Au +0.61
↑ z2 xz yz x2-y2 xy, ↓ z2 xz yz x2-y2  0.0003                    1.95      Co +2.63 Yb +0.99 Au +0.61
↑ z2 xz yz x2-y2 xy, ↓ z2 xz x2-y2 xy  0.0004                    1.95      Co +2.63 Yb +0.99 Au +0.61
↑ z2 xz yz x2-y2 xy, ↓ xz yz x2-y2 xy  0.4926                    0.00      Co +2.62 Yb +0.99 Au +0.00

U-ramping in r²SCAN+U, polymorph S30
share of U  E (eV)        gap (eV)
0           -82821.19413  0.099
0.1         -82821.91667  0.099
0.2         -82821.8062   0.118
0.4         -82821.61699  0.385
0.6         -82821.48207  1.101
0.8         -82821.27127  1.699
1           -82821.12532  1.952

The routes to the ground state at that U, polymorph S30. Each is named for its start, which the run is free to leave. The fillings tried have the nominal charge's count of electrons, or one within an electron of it. Where none of them beat the state that the search began with, an element's lowest filling is that state's
route                          E (eV)        gap (eV)  moments (μB)
lowest of all                  -82821.17832  1.956     Co +2.62 Yb +0.99 Au -0.61
each element's lowest filling  -82820.50509  0.0       Co +2.62 Yb +0.99 Au +0.00
Our code's search              -82821.17832  1.956     Co +2.62 Yb +0.99 Au -0.61
U-ramping                      -82821.12532  1.952     Co +2.63 Yb +0.99 Au +0.61
